# Thermal conductivity of the lattice: Na2Cu4TeCl8, polymorph F1

The nominal charges in Na2Cu4TeCl8 are Na +1, Cu +2, Te -2 and Cl -1.

Thermal conductivity of the lattice of polymorph F1, from three-phonon and isotope scattering in the learned potential (phono3py, relaxation times, with the terms between branches)
Polymorph F1's values are those of ordering F1-1 (P1, 15 atoms) alone. It stands for 100% of the weight at 300 K, which is its own and that of any other orderings that weren't calculated and are assigned to it. It is periodic, so disorder among the sites isn't included.
| T (K) | Mean over directions (W/(m K)) | Share from coherence between branches |
| --- | --- | --- |
| 100 | 0.556 | 22% |
| 200 | 0.406 | 48% |
| 300 | 0.372 | 62% |
| 600 | 0.355 | 80% |
| 900 | 0.360 | 87% |

At 300 K, in W/(m K)
| Mean | Error bar | Along a | Along b | Along c | Mean with 30 nm grains |
| --- | --- | --- | --- | --- | --- |
| 0.37 | ±0.03 | 0.415 | 0.343 | 0.415 | 0.347 |

Sources of the error bar of F1, added in quadrature
| Source | Arithmetic | Change (W/(m K)) |
| --- | --- | --- |
| Mesh, carried on to an endless one | (0.372 − 0.361)/(∛(512/216) − 1) | 0.033 |
| Range of the constants | 0.353 − 0.361 | −0.008 |

Diffusivity κ/C and effusivity √(κC) of F1, from the mean conductivity and the harmonic heat capacity
| T (K) | κ (W/(m K)) | C (MJ/(m³ K)) | Diffusivity (mm²/s) | Effusivity (W √s/(m² K)) |
| --- | --- | --- | --- | --- |
| 100 | 0.556 | 1.25 | 0.446 | 830 |
| 300 | 0.372 | 1.69 | 0.220 | 790 |
| 600 | 0.355 | 1.76 | 0.202 | 790 |

The modes of F1 at 300 K, with medians weighted by the heat carried as particles
| Median frequency (THz) | Speed (km/s) | Lifetime (ps) | Mean free path (nm) |
| --- | --- | --- | --- |
| 0.6 | 1.35 | 3.2 | 4.6 |

Anharmonicity of F1
| T (K) | Width ÷ frequency, capped at 100%, mean by heat capacity | Heat capacity in overdamped modes | Anharmonic share of the rms force |
| --- | --- | --- | --- |
| 100 | 3.6% | 0.0% | 27% |
| 300 | 10.9% | 0.0% | 47% |
| 600 | 21.8% | 0.0% | 64% |

Limits and warnings
The bar is the mean's alone, and covers the mesh and the range of the third-order constants, but those constants weren't tested against DFT for F1. It doesn't cover the harmonic supercell's size, four-phonon scattering, the shift of frequencies with temperature or defects, which may matter more.
In F1 the modes' widths at 300 K average 11% of their frequencies, counting none as over 100%, and modes wider than their frequency hold 0.0% of the heat capacity. The theory takes the widths to be small, so the value is far rougher than its bar.
For these phonons DFT's structure of F1 was relaxed afresh in the learned potential, which changed it by 2.3% in volume and up to 0.61 Å in an atom's place. The phonons are those of the result, which can differ from the search's structure too.
With the force constants interpolated between the supercell's own wave vectors, F1 has imaginary modes down to 0.12i THz, which are left out of any sum that meets them. At q = (0, 1/8, 0) in the conventional cell's reciprocal axes, interpolation gives 0.11i THz, and a supercell that holds that wave vector gives 0.20 THz. So that mode is an artefact of the interpolation.
In F1 47% of the rms force at 300 K isn't harmonic, so its values at that temperature and above are rough.
No separate long-range electric term is added to the phonons, so the splitting of longitudinal from transverse optical modes is missing at Γ and rough near it.
The values are for a perfect crystal, and assume that the phase survives at each temperature.

Wall time and hardware
The test of anharmonicity, the third-order constants and phono3py's three runs, in the learned potential, for F1 (15 atoms in the cell): 514 s on one H100 and 20 CPU cores, both shared with up to five other calculations.






Further known sources of error: the Lorentzian lines, which overstate the terms between branches.